# A switching path for F1-1: Sr2SnB12O21

Its self-consistent runs, the preliminary ones and those for corrections included. Energies and band edges depend on the cutoff and k-points, and different programs and functionals share no zero
| Program | Functional | Cutoff (eV) | Cell | Å³/atom | k-points | Energy (eV) | Pressure (GPa) | Largest force (eV/Å) |
| --- | --- | --- | --- | --- | --- | --- | --- | --- |
| VASP | r2scan+rvv10 | 600 | Sr2Sn1B12O21 | 11.150 | 10 | −363.02780 | −0.591 | 0.3067 |
| VASP | r2scan+rvv10 | 600 | Sr2Sn1B12O21 | 10.131 | 10 | −364.54127 | −0.221 | 0.1856 |
| VASP | r2scan+rvv10 | 600 | Sr2Sn1B12O21 | 9.455 | 10 | −365.84656 | −0.745 | 0.4909 |
| VASP | r2scan+rvv10 | 600 | Sr2Sn1B12O21 | 8.636 | 10 | −368.04123 | −0.006 | 0.0181 |
| VASP | r2scan+rvv10 | 600 | Sr2Sn1B12O21 | 8.633 | 10 | −368.04220 | −0.014 | 0.0021 |
| VASP | r2scan+rvv10 | 600 | Sr2Sn1B12O21 | 8.633 | 37 | −368.04210 | −0.001 | 0.0026 |
| VASP | r2scan+rvv10 | 600 | Sr2Sn1B12O21 | 8.633 | 19 | −368.04204 | −0.012 | 0.0033 |
| VASP | r2scan+rvv10 | 600 | Sr2Sn1B12O21 | 8.633 | 26 | −368.04134 | −0.014 | 0.0021 |
| VASP | r2scan+rvv10 | 600 | Sr2Sn1B12O21 | 8.633 | 26 | −367.99721 | 0.049 | 0.4413 |
| VASP | r2scan+rvv10 | 600 | Sr2Sn1B12O21 | 8.632 | 26 | −367.64502 | 0.518 | 1.3393 |
| VASP | r2scan+rvv10 | 600 | Sr2Sn1B12O21 | 8.620 | 26 | −364.56820 | 4.481 | 4.0771 |
| VASP | r2scan+rvv10 | 600 | Sr2Sn1B12O21 | 8.582 | 26 | −356.66122 | 13.943 | 7.4222 |
| VASP | r2scan+rvv10 | 600 | Sr2Sn1B12O21 | 8.515 | 26 | −358.31042 | 13.227 | 6.3582 |
| VASP | r2scan+rvv10 | 600 | Sr2Sn1B12O21 | 8.417 | 26 | −369.57027 | 0.028 | 0.0202 |
| VASP | r2scan+rvv10 | 600 | Sr2Sn1B12O21 | 8.633 | 26 | −368.03031 | 0.004 | 0.2198 |
| VASP | r2scan+rvv10 | 600 | Sr2Sn1B12O21 | 8.633 | 26 | −367.94208 | 0.124 | 0.6640 |
| VASP | r2scan+rvv10 | 600 | Sr2Sn1B12O21 | 8.630 | 26 | −367.15250 | 1.162 | 2.0224 |
| VASP | r2scan+rvv10 | 600 | Sr2Sn1B12O21 | 8.604 | 26 | −360.68923 | 9.229 | 5.9961 |
| VASP | r2scan+rvv10 | 600 | Sr2Sn1B12O21 | 8.552 | 26 | −354.93069 | 16.147 | 7.7255 |
| VASP | r2scan+rvv10 | 600 | Sr2Sn1B12O21 | 8.470 | 26 | −365.29901 | 6.054 | 3.9470 |
